# A shear to the peak of the stress for S7: PoGeO3

Its self-consistent runs. A gap that is reported also takes in k-points off these meshes. More runs aren't shown, and the results use them
| Program | Functional | Cutoff (eV) | Cell | Å³/atom | k-points | Energy (eV) | Band edges on its mesh (eV) | Pressure (GPa) | Largest force (eV/Å) |
| --- | --- | --- | --- | --- | --- | --- | --- | --- | --- |
| Our DFT code | r2scan+rvv10 | 500 | Ge4Po4O12 | 13.930 | 71 | −91629.70050 | 10.6607 11.5443 | −1.609 | 0.0013 |
| Our DFT code | r2scan+rvv10 | 500 | Ge4Po4O12 | 13.930 | 71 | −91629.71107 | 10.6928 11.5135 | −1.197 | 0.0011 |
| Our DFT code | r2scan+rvv10 | 500 | Ge4Po4O12 | 13.930 | 71 | −91629.71761 | 10.6410 11.5279 | −0.954 | 0.0008 |
| Our DFT code | r2scan+rvv10 | 500 | Ge4Po4O12 | 13.851 | 71 | −91629.13977 | 10.9020 11.5736 | −0.020 | 0.0109 |
| Our DFT code | r2scan+rvv10 | 500 | Ge4Po4O12 | 13.888 | 71 | −91628.71276 | 10.9840 11.4171 | 0.173 | 0.0052 |
| Our DFT code | r2scan+rvv10 | 500 | Ge4Po4O12 | 13.907 | 71 | −91628.71448 | 10.9635 11.3828 | 0.026 | 0.0083 |
| Our DFT code | r2scan+rvv10 | 500 | Ge4Po4O12 | 13.964 | 71 | −91628.23523 |  | 0.471 | 0.0076 |
| Our DFT code | r2scan+rvv10 | 500 | Ge4Po4O12 | 14.018 | 71 | −91628.24880 |  | 0.173 | 0.0052 |
| Our DFT code | r2scan+rvv10 | 500 | Ge4Po4O12 | 14.048 | 71 | −91628.25298 |  | −0.018 | 0.0121 |
| Our DFT code | r2scan+rvv10 | 500 | Ge4Po4O12 | 14.190 | 71 | −91627.85274 | 10.6509 11.1712 | −0.091 | 0.0073 |
| Our DFT code | r2scan+rvv10 | 500 | Ge4Po4O12 | 14.203 | 71 | −91627.86575 | 10.5945 11.1792 | −0.160 | 0.0037 |
| Our DFT code | r2scan+rvv10 | 500 | Ge4Po4O12 | 14.215 | 71 | −91627.90019 | 10.4624 11.2168 | −0.259 | 0.0079 |
| Our DFT code | r2scan+rvv10 | 500 | Ge4Po4O12 | 14.224 | 71 | −91627.95081 | 10.4208 11.2606 | −0.317 | 0.0069 |
| Our DFT code | r2scan+rvv10 | 500 | Ge4Po4O12 | 14.229 | 71 | −91627.97800 | 10.4236 11.2638 | −0.273 | 0.0049 |
| Our DFT code | r2scan+rvv10 | 500 | Ge4Po4O12 | 14.180 | 71 | −91628.00604 | 10.4752 11.3072 | 0.112 | 0.0103 |
| Our DFT code | r2scan+rvv10 | 500 | Ge4Po4O12 | 14.174 | 71 | −91628.02300 | 10.4656 11.3189 | 0.179 | 0.0021 |
| Our DFT code | r2scan+rvv10 | 500 | Ge4Po4O12 | 14.188 | 71 | −91628.02742 | 10.4433 11.3081 | 0.117 | 0.0101 |
| Our DFT code | r2scan+rvv10 | 500 | Ge4Po4O12 | 14.209 | 71 | −91628.03083 | 10.4138 11.2974 | 0.036 | 0.0108 |
| Our DFT code | r2scan+rvv10 | 500 | Ge4Po4O12 | 14.221 | 71 | −91628.03266 | 10.3969 11.2897 | −0.021 | 0.0063 |
| Our DFT code | r2scan+rvv10 | 500 | Ge4Po4O12 | 14.217 | 71 | −91628.03214 | 10.4031 11.2951 | 0.021 | 0.0069 |
| Our DFT code | r2scan+rvv10 | 500 | Ge4Po4O12 | 14.218 | 71 | −91628.03240 | 10.4001 11.2923 | −0.001 | 0.0052 |
| Our DFT code | r2scan+rvv10 | 500 | Ge4Po4O12 | 13.879 | 71 | −91628.93740 | 10.9294 11.4882 | −0.020 | 0.0070 |
| Our DFT code | r2scan+rvv10 | 500 | Ge4Po4O12 | 13.893 | 71 | −91628.82829 | 10.9476 11.4353 | 0.002 | 0.0087 |
